# More states and competing phases in DFT: Y2V4Cu3O16

DFT here is VASP in r²SCAN+rVV10.

YV2Cu3O8, as DFT relaxed it:
P-1; a 5.733, b 6.159, c 10.141, α 74.3, β 81.0, γ 74.6
Y 2i 0.814 0.766 0.254
V 2i 0.210 0.729 0.451
V 2i 0.308 0.768 0.061
Cu 2i 0.149 0.272 0.131
Cu 2i 0.317 0.199 0.383
Cu 2i 0.318 0.696 0.767
O 2i 0.916 0.885 0.427
O 2i 0.225 0.521 0.367
O 2i 0.240 0.590 0.624
O 2i 0.436 0.882 0.380
O 2i 0.412 0.346 0.880
O 2i 0.111 0.584 0.101
O 2i 0.861 0.027 0.855
O 2i 0.648 0.123 0.117
Y has 8 O at 2.28–2.67 Å; V has 4 O at 1.70–1.76 Å; Cu has 2 or 3 O at 1.82–2.18 Å.

The relaxation of YV2Cu3O8 on the coarser k-mesh, printed by the script:
step   energy/eV  volume/Å³  force/(eV/Å)  pressure/GPa  cycles
   1  -320.26892    336.023        0.4085        -1.087      14
   2  -320.25457    329.318        0.4695          0.35      16
   3  -320.31849     329.26        0.1764         1.086      16
   4  -320.35173    331.703         0.084         0.203      16
   5  -320.35761    331.914        0.0408         0.141      18
   6  -320.35841    331.764        0.0203        -0.009      18
   7  -320.35725    331.032        0.0285         0.224      19

VASP's OSZICAR for YV2Cu3O8, on the final 4×4×3 k-mesh:
       N       E                     dE             d eps       ncg     rms          rms(c)
DAV:   1    -0.321299058230E+03   -0.32130E+03   -0.66811E+00 14648   0.284E+01    0.995E+00
DAV:   2    -0.324405843151E+03   -0.31068E+01   -0.15454E+01 14344   0.805E+01    0.161E+01
DAV:   3    -0.320575802709E+03    0.38300E+01   -0.26285E+00 12544   0.334E+01    0.464E+00
DAV:   4    -0.320339886753E+03    0.23592E+00   -0.98309E-01 15048   0.131E+01    0.138E+00
DAV:   5    -0.320360151637E+03   -0.20265E-01   -0.26055E-01 14560   0.610E+00    0.113E+00
DAV:   6    -0.320357010536E+03    0.31411E-02   -0.47002E-02 14448   0.316E+00    0.714E-01
DAV:   7    -0.320357070440E+03   -0.59904E-04   -0.13925E-02 14512   0.146E+00    0.451E-01
DAV:   8    -0.320358382547E+03   -0.13121E-02   -0.12713E-02 14784   0.134E+00    0.360E-01
DAV:   9    -0.320357591466E+03    0.79108E-03   -0.46071E-03 13160   0.972E-01    0.596E-02
DAV:  10    -0.320357755699E+03   -0.16423E-03   -0.16801E-03 14216   0.278E-01    0.669E-02
DAV:  11    -0.320357764345E+03   -0.86464E-05   -0.31097E-04 12216   0.155E-01    0.387E-02
DAV:  12    -0.320357773132E+03   -0.87865E-05   -0.83945E-05  9416   0.791E-02    0.356E-02
DAV:  13    -0.320357771030E+03    0.21016E-05   -0.29553E-05  8240   0.695E-02
   1 F= -.32035777E+03 E0= -.32035777E+03  d E =-.801492E-30

YV2Cu2O8, as DFT relaxed it:
P21/m; a 7.015, b 6.209, c 8.521, α 90.0, β 112.7, γ 90.0
Y 2e 0.251 0.250 0.782
V 2e 0.065 0.250 0.335
V 2e 0.522 0.750 0.820
Cu 2d 0.500 0.500 0.500
Cu 2a 0.000 0.000 0.000
O 2e 0.665 0.750 0.592
O 4f 0.571 0.486 0.298
O 2e 0.438 0.750 0.978
O 2e 0.210 0.250 0.052
O 4f 0.030 0.980 0.787
O 2e 0.012 0.250 0.508
Y has 7 O at 2.29–2.43 Å; V has 4 O at 1.65–1.77 Å; Cu has 4 O at 1.91–2.07 Å.

The relaxation of YV2Cu2O8 on the coarser k-mesh, printed by the script:
step   energy/eV  volume/Å³  force/(eV/Å)  pressure/GPa  cycles
   1  -298.93655    349.445        1.0377        -1.268      23
   2  -299.11435    346.475        0.8435        -0.791      16
   3    -299.235    343.338        0.5242        -0.066      15
   4  -299.27109    341.878        0.1588         0.267      16
   5  -299.27217    342.426        0.0256        -0.002      17

VASP's OSZICAR for YV2Cu2O8, on the final 6×5×4 k-mesh:
       N       E                     dE             d eps       ncg     rms          rms(c)
DAV:   1     0.475050448426E+04    0.47505E+04   -0.10398E+05 26416   0.202E+03
DAV:   2     0.688159239484E+03   -0.40623E+04   -0.38999E+04 34712   0.107E+03
DAV:   3    -0.241962289177E+03   -0.93012E+03   -0.86540E+03 47296   0.528E+02
DAV:   4    -0.414583855725E+03   -0.17262E+03   -0.16508E+03 48496   0.291E+02
DAV:   5    -0.440026315165E+03   -0.25442E+02   -0.24843E+02 48576   0.106E+02
DAV:   6    -0.444671270268E+03   -0.46450E+01   -0.45586E+01 48568   0.484E+01    0.760E+01
DAV:   7    -0.306137554294E+03    0.13853E+03   -0.11477E+02 44136   0.112E+02    0.593E+01
DAV:   8    -0.300815468629E+03    0.53221E+01   -0.10398E+02 46456   0.821E+01    0.483E+01
DAV:   9    -0.299150711705E+03    0.16648E+01   -0.22594E+01 40632   0.583E+01    0.387E+01
DAV:  10    -0.300482312970E+03   -0.13316E+01   -0.13675E+01 44608   0.504E+01    0.326E+01
DAV:  11    -0.299537327449E+03    0.94499E+00   -0.69084E+00 46992   0.364E+01    0.165E+01
DAV:  12    -0.300003550213E+03   -0.46622E+00   -0.29297E+00 47264   0.169E+01    0.119E+01
DAV:  13    -0.299263887652E+03    0.73966E+00   -0.25418E+00 45504   0.284E+01    0.410E+00
DAV:  14    -0.299349834775E+03   -0.85947E-01   -0.13572E+00 47056   0.695E+00    0.772E+00
DAV:  15    -0.299319080896E+03    0.30754E-01   -0.11817E-01 43232   0.494E+00    0.477E+00
DAV:  16    -0.299280169140E+03    0.38912E-01   -0.39593E-01 43672   0.626E+00    0.174E+00
DAV:  17    -0.299290391924E+03   -0.10223E-01   -0.87955E-02 43600   0.294E+00    0.537E-01
DAV:  18    -0.299291170963E+03   -0.77904E-03   -0.14112E-02 43664   0.952E-01    0.525E-01
DAV:  19    -0.299292758241E+03   -0.15873E-02   -0.64450E-03 46016   0.648E-01    0.818E-01
DAV:  20    -0.299291102509E+03    0.16557E-02   -0.13611E-02 42536   0.117E+00    0.366E-01
DAV:  21    -0.299291107381E+03   -0.48725E-05   -0.12967E-03 46128   0.427E-01    0.210E-01
DAV:  22    -0.299291062804E+03    0.44577E-04   -0.76504E-04 39672   0.158E-01    0.697E-02
DAV:  23    -0.299291059088E+03    0.37159E-05   -0.14433E-04 37456   0.159E-01    0.320E-02
DAV:  24    -0.299291066828E+03   -0.77402E-05   -0.37610E-05 27352   0.729E-02
   1 F= -.29929107E+03 E0= -.29927756E+03  d E =-.270146E-01  mag=     1.9998

YV2CuO8, as DFT relaxed it:
P-1; a 5.329, b 6.825, c 8.405, α 80.5, β 88.3, γ 77.4
Y 2i 0.180 0.204 0.017
V 2i 0.699 0.138 0.299
V 2i 0.298 0.645 0.218
Cu 2i 0.815 0.668 0.513
O 2i 0.579 0.081 0.130
O 2i 0.955 0.240 0.250
O 2i 0.239 0.063 0.549
O 2i 0.206 0.523 0.078
O 2i 0.536 0.664 0.637
O 2i 0.889 0.119 0.851
O 2i 0.398 0.332 0.797
O 2i 0.871 0.394 0.580
Y has 8 O at 2.28–2.57 Å; V has 4 O at 1.67–1.90 Å; Cu has 4 O at 1.78–1.82 Å.

The relaxation of YV2CuO8 on the coarser k-mesh, printed by the script:
step   energy/eV  volume/Å³  force/(eV/Å)  pressure/GPa  cycles
   1  -276.10933    296.474        0.2747        -0.675      12
   2  -276.10474    290.576        0.2776         0.324      15
   3  -276.13469      292.7        0.0881         0.256      15
   4  -276.13271    294.225        0.1254             0      15
   5  -276.14033    294.251        0.0282         0.027      14

VASP's OSZICAR for YV2CuO8, on the final 5×4×3 k-mesh:
       N       E                     dE             d eps       ncg     rms          rms(c)
DAV:   1    -0.276538017474E+03   -0.27654E+03   -0.51859E+00 14192   0.275E+01    0.872E+00
DAV:   2    -0.276748830430E+03   -0.21081E+00   -0.23573E+00 14288   0.397E+01    0.654E+00
DAV:   3    -0.276139846274E+03    0.60898E+00   -0.58882E-01 13104   0.225E+01    0.176E+00
DAV:   4    -0.276143285050E+03   -0.34388E-02   -0.14432E-01 15160   0.391E+00    0.720E-01
DAV:   5    -0.276142358045E+03    0.92701E-03   -0.25609E-02 14576   0.270E+00    0.741E-01
DAV:   6    -0.276140431124E+03    0.19269E-02   -0.81972E-03 13464   0.172E+00    0.292E-01
DAV:   7    -0.276140842815E+03   -0.41169E-03   -0.42773E-03 15112   0.640E-01    0.303E-01
DAV:   8    -0.276140860182E+03   -0.17367E-04   -0.10121E-03 14328   0.472E-01    0.177E-01
DAV:   9    -0.276140897122E+03   -0.36940E-04   -0.45094E-04 14336   0.250E-01    0.114E-01
DAV:  10    -0.276140862043E+03    0.35079E-04   -0.19988E-04 13640   0.180E-01    0.279E-02
DAV:  11    -0.276140863046E+03   -0.10025E-05   -0.47863E-05 11272   0.726E-02
   1 F= -.27614086E+03 E0= -.27614086E+03  d E =-.316821E-36

VCuO3, as DFT relaxed it:
R-3; a 4.917, b 4.917, c 13.963, α 90.0, β 90.0, γ 120.0
V 6c 0.333 0.667 0.312
Cu 6c 0.667 0.333 0.192
O 18f 0.675 0.703 0.257
V has 6 O at 1.77–2.06 Å; Cu has 6 O at 2.01–2.22 Å; V–V contacts of 2.90 Å.

The relaxation of VCuO3 on the coarser k-mesh, printed by the script:
step   energy/eV  volume/Å³  force/(eV/Å)  pressure/GPa  cycles
   1  -107.03174     98.721        0.2336        -3.342      34
   2  -107.04984     97.243        0.0445         0.343      15
   3   -107.0505     97.408        0.0096         0.233      17
   4   -107.0505     97.554        0.0047        -0.466      19
   5  -107.05065     97.449        0.0054         0.104      19

VASP's OSZICAR for VCuO3, on the final 6×6×5 k-mesh:
       N       E                     dE             d eps       ncg     rms          rms(c)
DAV:   1    -0.111064871111E+03   -0.11106E+03   -0.14503E+01 16124   0.775E+01    0.185E+01
DAV:   2    -0.143952938233E+03   -0.32888E+02   -0.13877E+02 16236   0.158E+02    0.916E+01
DAV:   3    -0.108194444098E+03    0.35758E+02   -0.72931E+01 17180   0.160E+02    0.970E+00
DAV:   4    -0.108484557868E+03   -0.29011E+00   -0.29331E+00 16651   0.225E+01    0.891E+00
DAV:   5    -0.107617021575E+03    0.86754E+00   -0.64977E-01 17044   0.154E+01    0.599E+00
DAV:   6    -0.107383907951E+03    0.23311E+00   -0.25763E-01 17868   0.635E+00    0.467E+00
DAV:   7    -0.107339706602E+03    0.44201E-01   -0.27067E-02 15980   0.190E+00    0.438E+00
DAV:   8    -0.107157241390E+03    0.18247E+00   -0.11662E-01 17347   0.536E+00    0.290E+00
DAV:   9    -0.107047861875E+03    0.10938E+00   -0.36302E-01 17380   0.808E+00    0.849E-01
DAV:  10    -0.107093078957E+03   -0.45217E-01   -0.18791E-01 17628   0.528E+00    0.183E+00
DAV:  11    -0.107049665236E+03    0.43414E-01   -0.14058E-01 16908   0.534E+00    0.351E-01
DAV:  12    -0.107053664154E+03   -0.39989E-02   -0.19836E-02 17332   0.110E+00    0.624E-01
DAV:  13    -0.107051064394E+03    0.25998E-02   -0.22029E-02 16180   0.189E+00    0.211E-01
DAV:  14    -0.107050736399E+03    0.32799E-03   -0.31087E-03 16420   0.618E-01    0.831E-02
DAV:  15    -0.107050731036E+03    0.53634E-05   -0.42174E-04 13796   0.258E-01    0.741E-02
DAV:  16    -0.107050739582E+03   -0.85459E-05   -0.75136E-05 16108   0.849E-02    0.852E-02
DAV:  17    -0.107050697429E+03    0.42152E-04   -0.33646E-05  9244   0.814E-02    0.515E-02
DAV:  18    -0.107050686928E+03    0.10501E-04   -0.60855E-06  6404   0.450E-02    0.440E-02
DAV:  19    -0.107050675529E+03    0.11399E-04   -0.33668E-05 10964   0.726E-02    0.199E-02
DAV:  20    -0.107050672159E+03    0.33699E-05   -0.17276E-05  8948   0.488E-02    0.626E-03
DAV:  21    -0.107050672269E+03   -0.11006E-06   -0.16305E-06  5220   0.269E-02
   1 F= -.10705067E+03 E0= -.10705067E+03  d E =-.221611E-48

Cu2O, as DFT relaxed it:
Pn-3m (origin choice 1); a 4.235, b 4.235, c 4.235, α 90.0, β 90.0, γ 90.0
Cu 4c 0.250 0.250 0.750
O 2a 0.500 0.500 0.500
Cu has 2 O at 1.83 Å.

The relaxation of Cu2O on the coarser k-mesh, printed by the script:
step  energy/eV  volume/Å³  force/(eV/Å)  pressure/GPa  cycles
   1  -56.64643      76.29             0        -0.741      10
   2  -56.64732     75.835             0         0.215      14
   3  -56.64708     75.937             0         -0.15      14

VASP's OSZICAR for Cu2O, on the final 6×6×6 k-mesh:
       N       E                     dE             d eps       ncg     rms          rms(c)
DAV:   1    -0.567648506092E+02   -0.56765E+02   -0.11329E+00  2112   0.102E+01    0.436E+00
DAV:   2    -0.566947140267E+02    0.70137E-01   -0.99905E-01  2544   0.120E+01    0.218E+00
DAV:   3    -0.566586656705E+02    0.36048E-01   -0.18440E-01  2448   0.639E+00    0.559E-01
DAV:   4    -0.566584491670E+02    0.21650E-03   -0.94149E-03  2768   0.111E+00    0.275E-01
DAV:   5    -0.566588590326E+02   -0.40987E-03   -0.18225E-03  2912   0.482E-01    0.116E-01
DAV:   6    -0.566586872778E+02    0.17175E-03   -0.25945E-04  3056   0.204E-01    0.390E-02
DAV:   7    -0.566586913554E+02   -0.40776E-05   -0.12504E-04  3216   0.101E-01    0.256E-02
DAV:   8    -0.566586851844E+02    0.61710E-05   -0.14138E-05  2944   0.515E-02    0.606E-03
DAV:   9    -0.566586845620E+02    0.62239E-06   -0.24616E-06  2048   0.101E-02
   1 F= -.56658685E+02 E0= -.56658685E+02  d E =-.101000E-28

CuO, as DFT relaxed it:
Cccm; a 4.045, b 4.083, c 5.155, α 90.0, β 90.0, γ 90.0
Cu 4f 0.250 0.250 0.500
O 4b 0.000 0.500 0.250
Cu has 4 O at 1.93 Å.

The relaxation of CuO on the coarser k-mesh, printed by the script:
step  energy/eV  volume/Å³  force/(eV/Å)  pressure/GPa  cycles
   1  -35.72507     42.708        0.0032        -0.811      20
   2  -35.72761     42.597        0.0121        -0.103      15
   3  -35.72791     42.566        0.0036         0.072      13

VASP's OSZICAR for CuO, on the final 12×12×7 k-mesh:
       N       E                     dE             d eps       ncg     rms          rms(c)
DAV:   1     0.422737762470E+03    0.42274E+03   -0.19481E+04 33240   0.151E+03
DAV:   2    -0.109188368753E+02   -0.43366E+03   -0.38674E+03 36770   0.560E+02
DAV:   3    -0.508104303469E+02   -0.39892E+02   -0.38203E+02 43200   0.194E+02
DAV:   4    -0.520172011210E+02   -0.12068E+01   -0.12021E+01 43554   0.427E+01
DAV:   5    -0.520641734504E+02   -0.46972E-01   -0.46965E-01 45128   0.795E+00
DAV:   6    -0.520655726393E+02   -0.13992E-02   -0.13992E-02 45998   0.114E+00    0.223E+01
DAV:   7    -0.359805059293E+02    0.16085E+02   -0.17388E+01 43096   0.758E+01    0.254E+01
DAV:   8    -0.358633722413E+02    0.11713E+00   -0.20263E+00 48896   0.146E+01    0.187E+01
DAV:   9    -0.357281807669E+02    0.13519E+00   -0.65924E-01 47920   0.111E+01    0.813E+00
DAV:  10    -0.357614099644E+02   -0.33229E-01   -0.23892E-01 58122   0.746E+00    0.238E+00
DAV:  11    -0.357389426598E+02    0.22467E-01   -0.41312E-02 48594   0.328E+00    0.125E+00
DAV:  12    -0.357272538450E+02    0.11689E-01   -0.33528E-02 59378   0.311E+00    0.409E-01
DAV:  13    -0.357279511374E+02   -0.69729E-03   -0.56563E-03 38356   0.891E-01    0.232E-01
DAV:  14    -0.357281823911E+02   -0.23125E-03   -0.35498E-04 53978   0.405E-01    0.112E-01
DAV:  15    -0.357282757051E+02   -0.93314E-04   -0.18560E-04 44656   0.129E-01    0.596E-02
DAV:  16    -0.357282919475E+02   -0.16242E-04   -0.35141E-05 43880   0.178E-01    0.185E-02
DAV:  17    -0.357282958136E+02   -0.38661E-05   -0.56243E-06 38424   0.482E-02    0.666E-03
DAV:  18    -0.357282968756E+02   -0.10619E-05   -0.16322E-06 23602   0.156E-02
   1 F= -.35728297E+02 E0= -.35726677E+02  d E =-.323939E-02  mag=     1.8758

V2CuO6, as DFT relaxed it:
P-1; a 3.524, b 4.834, c 6.421, α 69.1, β 87.3, γ 70.6
V 2i 0.175 0.620 0.153
Cu 1b 0.000 0.000 0.500
O 2i 0.022 0.946 0.221
O 2i 0.287 0.313 0.391
O 2i 0.313 0.385 0.932
V has 5 O at 1.66–2.07 Å, not counting any longer bonds; Cu has 4 O at 1.89–2.00 Å.

The relaxation of V2CuO6 on the coarser k-mesh, printed by the script:
step  energy/eV  volume/Å³  force/(eV/Å)  pressure/GPa  cycles
   1  -96.23703     98.039        0.5163         -3.35      21
   2  -96.24188     96.075        0.4437        -2.042      13
   3  -96.25669     96.201        0.0913         0.112      13
   4  -96.25784     96.063        0.0106         0.235      13

VASP's OSZICAR for V2CuO6, on the final 7×6×4 k-mesh:
       N       E                     dE             d eps       ncg     rms          rms(c)
DAV:   1     0.164487283108E+04    0.16449E+04   -0.37991E+04 19328   0.204E+03
DAV:   2     0.156459469084E+03   -0.14884E+04   -0.14217E+04 25153   0.108E+03
DAV:   3    -0.127352325073E+03   -0.28381E+03   -0.26602E+03 32605   0.464E+02
DAV:   4    -0.154371679089E+03   -0.27019E+02   -0.26307E+02 34632   0.176E+02
DAV:   5    -0.155434779582E+03   -0.10631E+01   -0.10390E+01 33344   0.305E+01
DAV:   6    -0.155494189985E+03   -0.59410E-01   -0.58437E-01 34288   0.798E+00    0.396E+01
DAV:   7    -0.994634270255E+02    0.56031E+02   -0.33017E+01 31976   0.112E+02    0.251E+01
DAV:   8    -0.981818491547E+02    0.12816E+01   -0.26298E+01 33712   0.947E+01    0.222E+01
DAV:   9    -0.965200915117E+02    0.16618E+01   -0.81942E+00 33640   0.788E+01    0.187E+01
DAV:  10    -0.965223332689E+02   -0.22418E-02   -0.10749E+00 34224   0.128E+01    0.127E+01
DAV:  11    -0.963903068087E+02    0.13203E+00   -0.17617E+00 32720   0.313E+01    0.590E+00
DAV:  12    -0.962586845828E+02    0.13162E+00   -0.57881E-01 33008   0.199E+01    0.243E+00
DAV:  13    -0.962581269395E+02    0.55764E-03   -0.44750E-02 33488   0.400E+00    0.206E+00
DAV:  14    -0.962634255373E+02   -0.52986E-02   -0.15364E-02 34944   0.228E+00    0.135E+00
DAV:  15    -0.962621384412E+02    0.12871E-02   -0.14719E-02 33480   0.138E+00    0.655E-01
DAV:  16    -0.962573206766E+02    0.48178E-02   -0.56108E-03 32832   0.190E+00    0.253E-01
DAV:  17    -0.962569855577E+02    0.33512E-03   -0.31629E-03 33520   0.109E+00    0.124E-01
DAV:  18    -0.962569210172E+02    0.64541E-04   -0.19735E-04 31904   0.219E-01    0.505E-02
DAV:  19    -0.962569025931E+02    0.18424E-04   -0.97157E-05 32584   0.183E-01    0.232E-02
DAV:  20    -0.962569051024E+02   -0.25092E-05   -0.92263E-06 13096   0.615E-02
   1 F= -.96256905E+02 E0= -.96256905E+02  d E =-.816851E-54  mag=     0.9998

V2Cu2O7, as DFT relaxed it:
P-1; a 5.029, b 5.777, c 9.303, α 99.3, β 97.0, γ 97.2
V 2i 0.711 0.268 0.302
V 2i 0.832 0.327 0.783
Cu 2i 0.719 0.852 0.995
Cu 2i 0.736 0.848 0.486
O 2i 0.418 0.826 0.349
O 2i 0.731 0.542 0.895
O 2i 0.950 0.126 0.880
O 2i 0.089 0.896 0.603
O 2i 0.441 0.318 0.382
O 2i 0.617 0.126 0.121
O 2i 0.101 0.448 0.690
V has 4 O at 1.66–1.82 Å; Cu has 4 O at 1.89–1.97 Å.

The relaxation of V2Cu2O7 on the coarser k-mesh, printed by the script:
step   energy/eV  volume/Å³  force/(eV/Å)  pressure/GPa  cycles
   1  -227.99343     274.72        0.5492        -3.319      22
   2  -228.08431    269.251        0.5558        -2.266      13
   3  -228.11779    259.405        0.2274         0.661      15
   4  -228.14135     260.04        0.1768         0.449      14
   5  -228.14018    263.941        0.1885        -0.606      13
   6   -228.1544    263.045        0.0943         0.052      15
   7  -228.15682    260.695        0.1587         0.342      14
   8  -228.16125    260.822        0.0976        -0.149      14
   9  -228.16841    262.561        0.0527         0.152      15
  10  -228.17275    261.742        0.0251        -0.023      15

VASP's OSZICAR for V2Cu2O7, on the final 5×4×3 k-mesh:
       N       E                     dE             d eps       ncg     rms          rms(c)
DAV:   1     0.431709380483E+04    0.43171E+04   -0.87586E+04 15404   0.210E+03
DAV:   2     0.661208313713E+03   -0.36559E+04   -0.35146E+04 20548   0.111E+03
DAV:   3    -0.191185755741E+03   -0.85239E+03   -0.79618E+03 28322   0.573E+02
DAV:   4    -0.337162629909E+03   -0.14598E+03   -0.13756E+03 28960   0.300E+02
DAV:   5    -0.356783598492E+03   -0.19621E+02   -0.18988E+02 29016   0.103E+02
DAV:   6    -0.359721145434E+03   -0.29375E+01   -0.28615E+01 28944   0.453E+01    0.599E+01
DAV:   7    -0.233165321809E+03    0.12656E+03   -0.96301E+01 26352   0.119E+02    0.441E+01
DAV:   8    -0.228324709118E+03    0.48406E+01   -0.64200E+01 28024   0.842E+01    0.345E+01
DAV:   9    -0.229275677276E+03   -0.95097E+00   -0.12447E+01 24032   0.845E+01    0.307E+01
DAV:  10    -0.228291513496E+03    0.98416E+00   -0.21403E+00 27976   0.196E+01    0.132E+01
DAV:  11    -0.228490378440E+03   -0.19886E+00   -0.23904E+00 28032   0.258E+01    0.725E+00
DAV:  12    -0.228186835785E+03    0.30354E+00   -0.64867E-01 25816   0.162E+01    0.375E+00
DAV:  13    -0.228210601941E+03   -0.23766E-01   -0.55863E-02 27960   0.365E+00    0.326E+00
DAV:  14    -0.228186890073E+03    0.23712E-01   -0.34234E-02 28024   0.281E+00    0.162E+00
DAV:  15    -0.228171955891E+03    0.14934E-01   -0.45176E-02 27536   0.353E+00    0.349E-01
DAV:  16    -0.228172042242E+03   -0.86352E-04   -0.58974E-03 26064   0.917E-01    0.333E-01
DAV:  17    -0.228171778008E+03    0.26423E-03   -0.31743E-03 28112   0.878E-01    0.209E-01
DAV:  18    -0.228171589812E+03    0.18820E-03   -0.46038E-04 26632   0.404E-01    0.978E-02
DAV:  19    -0.228171593249E+03   -0.34368E-05   -0.28227E-04 25544   0.113E-01    0.490E-02
DAV:  20    -0.228171593225E+03    0.23752E-07   -0.17702E-05 14032   0.813E-02
   1 F= -.22817159E+03 E0= -.22817159E+03  d E =-.101662E-30  mag=     4.0002
